# Phonons of Cs2HgBr4 in DFT: Cs8Sr2Mn2HgPb3Br24

Calculated with VASP (r²SCAN+rVV10) and phonopy.

## The displacements

| Run | Atom | Displacement (Å) | Energy above the undisplaced cell (meV) | Restoring force over displacement (eV/Å²) | Electronic steps |
| --- | --- | --- | --- | --- | --- |
| 1 | Br 1 | 0.0071 0.0000 −0.0187 | 0.46 | 1.054 | 9 |
| 2 | Br 1 | −0.0137 −0.0145 0.0000 | 0.12 | 1.618 | 9 |
| 3 | Br 1 | −0.0137 0.0145 0.0000 | 1.25 | 5.856 | 8 |
| 4 | Br 3 | −0.0137 −0.0145 0.0000 | 0.82 | 2.901 | 8 |
| 5 | Br 3 | 0.0071 0.0000 −0.0187 | 0.74 | 5.053 | 8 |
| 6 | Br 5 | −0.0137 −0.0145 0.0000 | 0.01 | 0.828 | 9 |
| 7 | Br 5 | 0.0071 0.0000 −0.0187 | 1.48 | 4.665 | 9 |
| 8 | Cs 17 | −0.0137 −0.0145 0.0000 | 0.16 | 1.283 | 8 |
| 9 | Cs 17 | 0.0071 0.0000 −0.0187 | 0.60 | 1.948 | 8 |
| 10 | Cs 19 | −0.0137 −0.0145 0.0000 | −0.09 | 0.986 | 8 |
| 11 | Cs 19 | 0.0071 0.0000 −0.0187 | 0.68 | 1.755 | 8 |
| 12 | Hg 25 | −0.0137 −0.0145 0.0000 | 0.90 | 5.479 | 8 |
| 13 | Hg 25 | 0.0071 0.0000 −0.0187 | 1.47 | 5.451 | 9 |
| 14 | Br 1 | −0.0071 0.0000 0.0187 | −0.01 | 1.145 | 9 |
| 15 | Br 1 | 0.0137 0.0145 −0.0000 | 0.54 | 1.633 | 9 |
| 16 | Br 1 | 0.0137 −0.0145 −0.0000 | 1.18 | 6.260 | 8 |
| 17 | Br 3 | 0.0137 0.0145 −0.0000 | 0.36 | 2.938 | 8 |
| 18 | Br 3 | −0.0071 0.0000 0.0187 | 1.23 | 4.797 | 9 |
| 19 | Br 5 | 0.0137 0.0145 −0.0000 | 0.32 | 0.808 | 8 |
| 20 | Br 5 | −0.0071 0.0000 0.0187 | 0.34 | 4.404 | 9 |
| 21 | Cs 17 | 0.0137 0.0145 −0.0000 | 0.35 | 1.272 | 8 |
| 22 | Cs 17 | −0.0071 0.0000 0.0187 | 0.18 | 1.949 | 9 |
| 23 | Cs 19 | 0.0137 0.0145 −0.0000 | 0.49 | 1.024 | 8 |
| 24 | Cs 19 | −0.0071 0.0000 0.0187 | 0.03 | 1.768 | 8 |
| 25 | Hg 25 | 0.0137 0.0145 −0.0000 | 1.34 | 5.764 | 8 |
| 26 | Hg 25 | −0.0071 0.0000 0.0187 | 0.72 | 5.467 | 8 |

## The run that the report quotes

```
DAV:   2    -0.653931517488E+03    0.34072E-01   -0.29119E-01   488   0.271E+00    0.283E+00
DAV:   3    -0.653919010414E+03    0.12507E-01   -0.10400E-01   448   0.112E+00    0.821E-01
DAV:   4    -0.653919615550E+03   -0.60514E-03   -0.11294E-02   472   0.553E-01    0.548E-01
DAV:   5    -0.653919849377E+03   -0.23383E-03   -0.89771E-04   448   0.111E-01    0.145E-01
DAV:   6    -0.653919819829E+03    0.29548E-04   -0.37254E-04   488   0.123E-01    0.532E-02
DAV:   7    -0.653919845525E+03   -0.25696E-04   -0.63064E-05   440   0.263E-02    0.259E-02
DAV:   8    -0.653919845129E+03    0.39584E-06   -0.68342E-06   408   0.151E-02
   1 F= -.65391985E+03 E0= -.65391985E+03  d E =-.894894E-37
```

```
  FREE ENERGIE OF THE ION-ELECTRON SYSTEM (eV)
  ---------------------------------------------------
  free  energy   TOTEN  =      -653.91984513 eV

  energy  without entropy=     -653.91984513  energy(sigma->0) =     -653.91984513
 POSITION                                       TOTAL-FORCE (eV/Angst)
 -----------------------------------------------------------------------------------
     -4.77793      0.10851     -7.64169        -0.075874      0.096148     -0.011969
      2.50846      0.12304     -7.66644        -0.003437     -0.011722      0.010718
     -9.89683      1.92847     -1.29819         0.017229     -0.001521     -0.004696
     -2.59669      1.92847     -1.32298         0.016319      0.000187     -0.007889
     -3.03964     -1.92847     -4.38698        -0.007950     -0.004041      0.035013
    -10.33979     -1.92847     -4.36219        -0.011298     -0.000435      0.024882
     -7.88802      1.92847     -5.28652         0.013025     -0.001268     -0.027006
     -0.58787      1.92847     -5.31131         0.011036      0.000324     -0.025217
     -4.79168      3.73390     -7.64164        -0.006369     -0.002394      0.009855
     -4.79168     -3.97997     -7.64164        -0.008018     -0.005023      0.009744
     -1.03083     -1.92847     -8.37531        -0.004124     -0.005743      0.004028
     -8.33097     -1.92847     -8.35052        -0.015043      0.001020      0.007358
     -6.13598     -3.73390     -2.03186         0.004674     -0.009695     -0.010570
     -6.13598      3.97997     -2.03186         0.005017     -0.010030     -0.010334
     -6.13598     -0.12304     -2.03186         0.004299      0.010125     -0.010684
    -13.43612     -0.12304     -2.00706         0.005472      0.009385     -0.010007
     -4.16956     -5.78541     -4.52107        -0.007373      0.001208      0.007613
     -4.16956      1.92847     -4.52107        -0.006070     -0.001031      0.009046
     -1.91847     -1.92847     -0.92443        -0.023076      0.000415      0.009179
     -9.21861     -1.92847     -0.89964        -0.021347     -0.003571      0.006903
     -6.75810      5.78541     -5.15244         0.005058      0.000561     -0.009501
     -6.75810     -1.92847     -5.15244         0.007535     -0.002332     -0.007276
     -9.00919      1.92847     -8.74907         0.018719      0.002437     -0.009855
     -1.70905      1.92847     -8.77386         0.025262      0.000352     -0.010547
     -7.67131      1.92847     -2.62024        -0.013183     -0.000212      0.015427
     -7.67131     -5.78541     -2.62024        -0.014773      0.000392      0.014856
     -3.25635     -1.92847     -7.05326         0.069620     -0.066980      0.004865
     -3.25635      5.78541     -7.05326         0.014669      0.003444     -0.013937
 -----------------------------------------------------------------------------------
    total drift:                                0.000201     -0.000369     -0.000220
```

## Frequencies at the wave vectors that the supercell holds, in THz

(0.500, 0.500, 0.000): 0.60 0.60 0.72 0.72 0.91 0.91 0.98 0.98 1.05 1.05 1.15 1.15 1.19 1.19 1.33 1.33 1.45 1.45 1.60 1.60 1.69 1.69 1.91 1.91 1.98 1.98 2.07 2.07 2.32 2.32 2.37 2.37 2.54 2.54 4.36 4.36 4.95 4.95 5.02 5.02 5.24 5.24
